# A pull to the peak of the stress for F1-1: KRbV3AgO9

Its self-consistent runs, the preliminary ones and those for corrections included. Energies and band edges depend on the cutoff and k-points, and different programs and functionals share no zero. A gap that is reported also takes in k-points off these meshes
| Program | Functional | Cutoff (eV) | Cell | Å³/atom | k-points | Energy (eV) | Band edges on its mesh (eV) | Pressure (GPa) | Largest force (eV/Å) |
| --- | --- | --- | --- | --- | --- | --- | --- | --- | --- |
| Our DFT code | r2scan+rvv10 | 500 | Rb4K4Ag4V12O36 | 15.626 | 6 | −105180.61521 | 5.2517 7.4112 | −0.005 | 0.0039 |
| Our DFT code | r2scan+rvv10 | 500 | Rb4K4Ag4V12O36 | 15.626 | 17 | −105180.61514 | 5.2568 7.4112 | −0.005 | 0.0039 |
| Our DFT code | r2scan+rvv10 | 500 | Rb4K4Ag4V12O36 | 15.694 | 8 | −105180.59267 | 5.2261 7.3913 | −0.248 | 0.0005 |
| Our DFT code | r2scan+rvv10 | 500 | Rb4K4Ag4V12O36 | 15.882 | 8 | −105180.57238 | 5.0487 7.2526 | −0.733 | 0.0020 |
| Our DFT code | r2scan+rvv10 | 500 | Rb4K4Ag4V12O36 | 15.814 | 8 | −105180.57759 | 5.1159 7.2980 | −0.596 | 0.0011 |
| Our DFT code | r2scan+rvv10 | 500 | Rb4K4Ag4V12O36 | 15.693 | 8 | −105180.59518 | 5.2005 7.3973 | −0.228 | 0.0016 |
| Our DFT code | r2scan+rvv10 | 500 | Rb4K4Ag4V12O36 | 15.685 | 8 | −105180.59664 | 5.2181 7.4021 | −0.208 | 0.0026 |
| Our DFT code | r2scan+rvv10 | 500 | Rb4K4Ag4V12O36 | 15.849 | 8 | −105180.32780 | 5.1240 7.3397 | −0.818 | 0.0012 |
| Our DFT code | r2scan+rvv10 | 500 | Rb4K4Ag4V12O36 | 15.856 | 8 | −105180.32783 | 5.1175 7.3348 | −0.836 | 0.0010 |
| Our DFT code | r2scan+rvv10 | 500 | Rb4K4Ag4V12O36 | 16.053 | 8 | −105179.49444 | 5.0158 7.2228 | −1.674 | 0.0023 |
| Our DFT code | r2scan+rvv10 | 500 | Rb4K4Ag4V12O36 | 16.048 | 8 | −105179.49827 | 5.0152 7.2284 | −1.647 | 0.0025 |
| Our DFT code | r2scan+rvv10 | 500 | Rb4K4Ag4V12O36 | 16.202 | 8 | −105178.21084 | 4.9408 7.1409 | −2.522 | 0.0052 |
| Our DFT code | r2scan+rvv10 | 500 | Rb4K4Ag4V12O36 | 16.122 | 8 | −105178.25734 | 5.0050 7.2018 | −2.302 | 0.0056 |
| Our DFT code | r2scan+rvv10 | 500 | Rb4K4Ag4V12O36 | 16.053 | 8 | −105178.27060 | 5.0574 7.2521 | −2.121 | 0.0052 |
| Our DFT code | r2scan+rvv10 | 500 | Rb4K4Ag4V12O36 | 15.973 | 8 | −105178.00030 | 5.0012 7.2065 | −1.609 | 0.0026 |
| Our DFT code | r2scan+rvv10 | 500 | Rb4K4Ag4V12O36 | 15.709 | 8 | −105178.17767 | 5.2317 7.3760 | −0.860 | 0.0031 |
| Our DFT code | r2scan+rvv10 | 500 | Rb4K4Ag4V12O36 | 15.574 | 8 | −105178.18851 | 5.3679 7.4674 | −0.445 | 0.0071 |
| Our DFT code | r2scan+rvv10 | 500 | Rb4K4Ag4V12O36 | 15.552 | 8 | −105178.19294 | 5.3757 7.4832 | −0.424 | 0.0030 |
| Our DFT code | r2scan+rvv10 | 500 | Rb4K4Ag4V12O36 | 15.557 | 8 | −105178.19307 | 5.3695 7.4790 | −0.446 | 0.0069 |
| Our DFT code | r2scan+rvv10 | 500 | Rb4K4Ag4V12O36 | 15.554 | 8 | −105178.19336 | 5.3707 7.4820 | −0.439 | 0.0049 |
| Our DFT code | r2scan+rvv10 | 500 | Rb4K4Ag4V12O36 | 15.553 | 8 | −105178.19314 | 5.3722 7.4820 | −0.432 | 0.0067 |
| Our DFT code | r2scan+rvv10 | 500 | Rb4K4Ag4V12O36 | 15.553 | 8 | −105178.19324 | 5.3718 7.4824 | −0.433 | 0.0108 |
| Our DFT code | r2scan+rvv10 | 500 | Rb4K4Ag4V12O36 | 15.554 | 8 | −105178.19336 | 5.3701 7.4812 | −0.444 | 0.0078 |
| Our DFT code | r2scan+rvv10 | 500 | Rb4K4Ag4V12O36 | 15.553 | 8 | −105178.19324 | 5.3717 7.4823 | −0.433 | 0.0051 |
| Our DFT code | r2scan+rvv10 | 500 | Rb4K4Ag4V12O36 | 16.061 | 8 | −105178.91397 | 5.0292 7.2326 | −1.870 | 0.0099 |
| Our DFT code | r2scan+rvv10 | 500 | Rb4K4Ag4V12O36 | 16.094 | 8 | −105178.91316 | 5.0039 7.2101 | −1.957 | 0.0045 |
| Our DFT code | r2scan+rvv10 | 500 | Rb4K4Ag4V12O36 | 16.024 | 8 | −105177.64611 | 5.0867 7.2786 | −2.373 | 0.0097 |
| Our DFT code | r2scan+rvv10 | 500 | Rb4K4Ag4V12O36 | 15.803 | 8 | −105178.19141 | 5.1911 7.3367 | −0.731 | 0.0070 |
| Our DFT code | r2scan+rvv10 | 500 | Rb4K4Ag4V12O36 | 15.513 | 8 | −105178.26040 | 5.4188 7.5305 | 0.054 | 0.0064 |
| Our DFT code | r2scan+rvv10 | 500 | Rb4K4Ag4V12O36 | 15.570 | 8 | −105178.26538 | 5.3930 7.4924 | −0.074 | 0.0064 |
| Our DFT code | r2scan+rvv10 | 500 | Rb4K4Ag4V12O36 | 15.563 | 8 | −105178.26582 | 5.3954 7.4976 | −0.069 | 0.0063 |
| Our DFT code | r2scan+rvv10 | 500 | Rb4K4Ag4V12O36 | 15.560 | 8 | −105178.26587 | 5.3966 7.5007 | −0.048 | 0.0082 |
| Our DFT code | r2scan+rvv10 | 500 | Rb4K4Ag4V12O36 | 15.562 | 8 | −105178.26586 | 5.3947 7.4986 | −0.059 | 0.0022 |
| Our DFT code | r2scan+rvv10 | 500 | Rb4K4Ag4V12O36 | 16.077 | 8 | −105178.59458 | 5.0290 7.2296 | −2.036 | 0.0063 |
| Our DFT code | r2scan+rvv10 | 500 | Rb4K4Ag4V12O36 | 16.093 | 8 | −105178.59453 | 5.0150 7.2178 | −2.080 | 0.0029 |
| Our DFT code | r2scan+rvv10 | 500 | Rb4K4Ag4V12O36 | 16.022 | 8 | −105177.95380 | 5.0902 7.2781 | −2.202 | 0.0057 |
| Our DFT code | r2scan+rvv10 | 500 | Rb4K4Ag4V12O36 | 15.958 | 8 | −105177.95752 | 5.1434 7.3224 | −2.046 | 0.0055 |
